# The insertion of one atom for S4: Sn2B2OF8

Its self-consistent runs, the preliminary ones and those for corrections included. Energies and band edges depend on the cutoff and k-points, and different programs and functionals share no zero
| Program | Functional | Cutoff (eV) | Cell | Å³/atom | k-points | Energy (eV) | Pressure (GPa) | Largest force (eV/Å) |
| --- | --- | --- | --- | --- | --- | --- | --- | --- |
| VASP | r2scan+rvv10 | 600 | Sn4B4O2F16H1 | 13.702 | 7 | −254.48428 | −7.242 | 2.3764 |
| VASP | r2scan+rvv10 (spin) | 600 | Sn4B4O2F16H1 | 13.702 | 7 | −254.66413 | −7.177 | 2.3966 |
| VASP | r2scan+rvv10 (spin) | 600 | Sn4B4O2F16H1 | 13.702 | 7 | −254.66413 | −7.179 | 2.3945 |
| VASP | r2scan+rvv10 (spin) | 600 | Sn4B4O2F16H1 | 12.233 | 7 | −255.97149 | 0.020 | 0.0587 |
| VASP | r2scan+rvv10 (spin) | 600 | Sn4B4O2F16H1 | 12.203 | 7 | −255.97261 | 0.021 | 0.0180 |
| VASP | r2scan+rvv10 | 600 | Sn4B4O2F16H1 | 13.552 | 7 | −254.42325 | −7.990 | 2.2012 |
| VASP | r2scan+rvv10 (spin) | 600 | Sn4B4O2F16H1 | 13.552 | 7 | −254.58601 | −7.933 | 2.2220 |
| VASP | r2scan+rvv10 (spin) | 600 | Sn4B4O2F16H1 | 13.552 | 7 | −254.58601 | −7.929 | 2.2215 |
| VASP | r2scan+rvv10 (spin) | 600 | Sn4B4O2F16H1 | 12.261 | 7 | −255.97174 | −0.114 | 0.0337 |
| VASP | r2scan+rvv10 (spin) | 600 | Sn4B4O2F16H1 | 12.194 | 7 | −255.97261 | 0.017 | 0.0056 |
| VASP | r2scan+rvv10 (spin) | 600 | Sn4B4O2F16H1 | 12.194 | 16 | −255.97240 | 0.021 | 0.0107 |
| VASP | r2scan+rvv10 | 600 | Sn4B4O2F16 | 12.599 | 7 | −254.34905 | 0.041 | 0.0079 |
| VASP | r2scan+rvv10 | 600 | Sn4B4O2F16 | 12.599 | 16 | −254.34940 | 0.015 | 0.0066 |
| VASP | r2scan+rvv10 (spin) | 600 | Sn4B4O2F16 | 12.659 | 7 | −254.34880 | −0.002 | 0.0228 |
| VASP | r2scan+rvv10 (spin) | 600 | Sn4B4O2F16 | 12.637 | 7 | −254.34901 | −0.018 | 0.0194 |
| VASP | r2scan+rvv10 | 600 | Sn4B4O2F16 | 12.659 | 16 | −254.34917 | −0.070 | 0.0227 |
